# The sliding calculation for S58: Si3SnHgSe9

Its self-consistent runs
| Program | Functional | Cutoff (eV) | Cell | Å³/atom | k-points | Energy (eV) | Pressure (GPa) | Largest force (eV/Å) |
| --- | --- | --- | --- | --- | --- | --- | --- | --- |
| VASP | r2scan+rvv10 | 600 | Hg2Sn2Si6Se18 | 27.254 | 20 | −464.96013 | 0.018 | 0.0306 |
| VASP | r2scan+rvv10 | 600 | Hg2Sn2Si6Se18 | 27.268 | 20 | −464.95244 | 0.020 | 0.0944 |
| VASP | r2scan+rvv10 | 600 | Hg2Sn2Si6Se18 | 27.464 | 20 | −464.95094 | −0.033 | 0.0402 |
| VASP | r2scan+rvv10 | 600 | Hg2Sn2Si6Se18 | 27.296 | 20 | −464.91555 | 0.030 | 0.1923 |
| VASP | r2scan+rvv10 | 600 | Hg2Sn2Si6Se18 | 27.383 | 20 | −464.91848 | 0.005 | 0.1604 |
| VASP | r2scan+rvv10 | 600 | Hg2Sn2Si6Se18 | 27.506 | 20 | −464.61826 | 0.190 | 0.3010 |
| VASP | r2scan+rvv10 | 600 | Hg2Sn2Si6Se18 | 28.006 | 20 | −464.74826 | 0.001 | 0.1115 |
| VASP | r2scan+rvv10 | 600 | Hg2Sn2Si6Se18 | 28.135 | 20 | −464.75218 | −0.023 | 0.0966 |
| VASP | r2scan+rvv10 | 600 | Hg2Sn2Si6Se18 | 27.534 | 20 | −464.61360 | 0.193 | 0.3462 |
| VASP | r2scan+rvv10 | 600 | Hg2Sn2Si6Se18 | 28.031 | 20 | −464.74324 | 0.004 | 0.1089 |
| VASP | r2scan+rvv10 | 600 | Hg2Sn2Si6Se18 | 28.170 | 20 | −464.74765 | −0.022 | 0.0909 |
| VASP | r2scan+rvv10 | 600 | Hg2Sn2Si6Se18 | 27.520 | 20 | −464.55525 | 0.199 | 0.3109 |
| VASP | r2scan+rvv10 | 600 | Hg2Sn2Si6Se18 | 28.076 | 20 | −464.72478 | −0.007 | 0.0865 |
| VASP | r2scan+rvv10 | 600 | Hg2Sn2Si6Se18 | 28.238 | 20 | −464.73050 | −0.034 | 0.0849 |
| VASP | r2scan+rvv10 | 600 | Hg2Sn2Si6Se18 | 27.268 | 20 | −464.94026 | 0.022 | 0.0999 |
| VASP | r2scan+rvv10 | 600 | Hg2Sn2Si6Se18 | 27.296 | 20 | −464.92876 | 0.029 | 0.1671 |
| VASP | r2scan+rvv10 | 600 | Hg2Sn2Si6Se18 | 27.355 | 20 | −464.93006 | 0.012 | 0.1446 |
| VASP | r2scan+rvv10 | 600 | Hg2Sn2Si6Se18 | 27.282 | 20 | −464.94322 | 0.018 | 0.1497 |
| VASP | r2scan+rvv10 | 600 | Hg2Sn2Si6Se18 | 27.352 | 20 | −464.81029 | 0.084 | 0.2637 |
| VASP | r2scan+rvv10 | 600 | Hg2Sn2Si6Se18 | 27.630 | 20 | −464.84397 | −0.002 | 0.1285 |
| VASP | r2scan+rvv10 | 600 | Hg2Sn2Si6Se18 | 27.324 | 20 | −464.87724 | 0.060 | 0.1260 |
| VASP | r2scan+rvv10 | 600 | Hg2Sn2Si6Se18 | 27.490 | 20 | −464.88831 | 0.009 | 0.0919 |
| VASP | r2scan+rvv10 | 600 | Hg2Sn2Si6Se18 | 27.366 | 20 | −464.81383 | 0.087 | 0.1686 |
| VASP | r2scan+rvv10 | 600 | Hg2Sn2Si6Se18 | 27.639 | 20 | −464.84551 | 0.001 | 0.0893 |
| VASP | r2scan+rvv10 | 600 | Hg2Sn2Si6Se18 | 27.380 | 20 | −464.74875 | 0.111 | 0.2728 |
| VASP | r2scan+rvv10 | 600 | Hg2Sn2Si6Se18 | 27.739 | 20 | −464.80898 | −0.005 | 0.1205 |
| VASP | r2scan+rvv10 | 600 | Hg2Sn2Si6Se18 | 27.464 | 20 | −464.66726 | 0.150 | 0.4626 |
| VASP | r2scan+rvv10 | 600 | Hg2Sn2Si6Se18 | 27.911 | 20 | −464.76848 | −0.003 | 0.1552 |
| VASP | r2scan+rvv10 | 600 | Hg2Sn2Si6Se18 | 28.037 | 20 | −464.77225 | −0.026 | 0.1101 |
| VASP | r2scan+rvv10 | 600 | Hg2Sn2Si6Se18 | 27.380 | 20 | −464.77704 | 0.105 | 0.2540 |
| VASP | r2scan+rvv10 | 600 | Hg2Sn2Si6Se18 | 27.707 | 20 | −464.82489 | −0.002 | 0.1178 |
| VASP | r2scan+rvv10 | 600 | Hg2Sn2Si6Se18 | 27.352 | 20 | −464.85376 | 0.069 | 0.1331 |
| VASP | r2scan+rvv10 | 600 | Hg2Sn2Si6Se18 | 27.559 | 20 | −464.87111 | 0.004 | 0.0931 |
| VASP | r2scan+rvv10 | 600 | Hg2Sn2Si6Se18 | 27.338 | 20 | −464.89592 | 0.047 | 0.0966 |
| VASP | r2scan+rvv10 | 600 | Hg2Sn2Si6Se18 | 27.451 | 20 | −464.90105 | 0.013 | 0.0861 |
| VASP | r2scan+rvv10 | 600 | Hg2Sn2Si6Se18 | 27.352 | 20 | −464.83663 | 0.070 | 0.1593 |
| VASP | r2scan+rvv10 | 600 | Hg2Sn2Si6Se18 | 27.587 | 20 | −464.85976 | −0.002 | 0.1090 |
| VASP | r2scan+rvv10 | 600 | Hg2Sn2Si6Se18 | 27.310 | 20 | −464.89756 | 0.048 | 0.1849 |
| VASP | r2scan+rvv10 | 600 | Hg2Sn2Si6Se18 | 27.436 | 20 | −464.90366 | 0.010 | 0.1519 |
| VASP | r2scan+rvv10 | 600 | Hg2Sn2Si6Se18 | 27.338 | 20 | −464.85838 | 0.062 | 0.1612 |
| VASP | r2scan+rvv10 | 600 | Hg2Sn2Si6Se18 | 27.535 | 20 | −464.87423 | 0.002 | 0.1262 |
| VASP | r2scan+rvv10 | 600 | Hg2Sn2Si6Se18 | 27.352 | 20 | −464.83114 | 0.075 | 0.1676 |
| VASP | r2scan+rvv10 | 600 | Hg2Sn2Si6Se18 | 27.590 | 20 | −464.85504 | 0.001 | 0.1108 |
| VASP | r2scan+rvv10 | 600 | Hg2Sn2Si6Se18 | 27.394 | 20 | −464.80981 | 0.089 | 0.2314 |
| VASP | r2scan+rvv10 | 600 | Hg2Sn2Si6Se18 | 27.657 | 20 | −464.83980 | 0.005 | 0.1168 |
| VASP | r2scan+rvv10 | 600 | Hg2Sn2Si6Se18 | 27.394 | 20 | −464.77461 | 0.109 | 0.2795 |
| VASP | r2scan+rvv10 | 600 | Hg2Sn2Si6Se18 | 27.717 | 20 | −464.82173 | 0.003 | 0.1540 |
| VASP | r2scan+rvv10 | 600 | Hg2Sn2Si6Se18 | 27.408 | 20 | −464.74172 | 0.121 | 0.2766 |
| VASP | r2scan+rvv10 | 600 | Hg2Sn2Si6Se18 | 27.773 | 20 | −464.80426 | −0.000 | 0.1440 |
| VASP | r2scan+rvv10 | 600 | Hg2Sn2Si6Se18 | 27.366 | 20 | −464.83359 | 0.080 | 0.1533 |
| VASP | r2scan+rvv10 | 600 | Hg2Sn2Si6Se18 | 27.609 | 20 | −464.85780 | 0.003 | 0.1099 |
| VASP | r2scan+rvv10 | 600 | Hg2Sn2Si6Se18 | 27.408 | 20 | −464.75487 | 0.111 | 0.2392 |
| VASP | r2scan+rvv10 | 600 | Hg2Sn2Si6Se18 | 27.756 | 20 | −464.81043 | −0.002 | 0.1064 |
| VASP | r2scan+rvv10 | 600 | Hg2Sn2Si6Se18 | 27.353 | 20 | −464.95580 | −0.003 | 0.0773 |
| VASP | r2scan+rvv10 | 600 | Hg2Sn2Si6Se18 | 27.270 | 20 | −464.95723 | 0.020 | 0.0800 |
| VASP | r2scan+rvv10 | 600 | Hg2Sn2Si6Se18 | 27.303 | 20 | −464.95466 | 0.007 | 0.1045 |
| VASP | r2scan+rvv10 | 600 | Hg2Sn2Si6Se18 | 27.303 | 20 | −464.94334 | 0.009 | 0.0868 |
| VASP | r2scan+rvv10 | 600 | Hg2Sn2Si6Se18 | 27.402 | 20 | −464.89970 | 0.009 | 0.1006 |
| VASP | r2scan+rvv10 | 600 | Hg2Sn2Si6Se18 | 27.502 | 20 | −464.88552 | −0.001 | 0.1001 |
